# More states and competing phases in DFT: RbMgAuBr4

DFT here is VASP in r²SCAN+rVV10.

RbAuBr3, as DFT relaxed it:
C2/m; a 12.746, b 7.333, c 8.046, α 90.0, β 120.2, γ 90.0
Rb 4i 0.734 0.000 0.232
Au 2a 0.000 0.000 0.000
Au 2d 0.000 0.500 0.500
Br 8j 0.532 0.262 0.810
Br 4i 0.779 0.500 0.349
Rb has 9 Br at 3.46–3.76 Å; Au has 2 or 4 Br at 2.44–2.49 Å.

The relaxation of RbAuBr3 on the coarser k-mesh, printed by the script:
step   energy/eV  volume/Å³  force/(eV/Å)  pressure/GPa  cycles
   1  -218.59994    338.903          0.12        -0.787      10
   2  -218.61955    332.163        0.1219        -0.498      17
   3   -218.6334    324.928        0.0095         0.026      17

VASP's OSZICAR for RbAuBr3, on the final 4×4×4 k-mesh:
       N       E                     dE             d eps       ncg     rms          rms(c)
DAV:   1    -0.218722719120E+03   -0.21872E+03   -0.28410E+00  4872   0.248E+01    0.190E+01
DAV:   2    -0.218625931663E+03    0.96787E-01   -0.36372E-01  5520   0.130E+01    0.121E+01
DAV:   3    -0.218634710252E+03   -0.87786E-02   -0.15415E-01  5024   0.223E+00    0.109E+00
DAV:   4    -0.218634208598E+03    0.50165E-03   -0.14293E-02  5848   0.144E+00    0.775E-01
DAV:   5    -0.218634649549E+03   -0.44095E-03   -0.40001E-03  5600   0.579E-01    0.667E-01
DAV:   6    -0.218634635445E+03    0.14105E-04   -0.60514E-04  5848   0.213E-01    0.105E-01
DAV:   7    -0.218634624477E+03    0.10967E-04   -0.20460E-04  5848   0.201E-01    0.144E-01
DAV:   8    -0.218634630777E+03   -0.62997E-05   -0.50589E-05  4632   0.883E-02    0.122E-01
DAV:   9    -0.218634629840E+03    0.93670E-06   -0.42593E-06  2544   0.535E-02
   1 F= -.21863463E+03 E0= -.21863463E+03  d E =-.769894E-13

Rb3Au3Br8, as DFT relaxed it:
C2/c; a 12.298, b 7.800, c 18.736, α 90.0, β 99.9, γ 90.0
Rb 8f 0.315 0.009 0.923
Rb 4e 0.500 0.481 0.750
Au 4a 0.000 0.000 0.500
Au 8f 0.393 0.000 0.697
Br 8f 0.467 0.788 0.622
Br 8f 0.711 0.205 0.744
Br 8f 0.187 0.979 0.573
Br 8f 0.565 0.271 0.925
Rb has 8 Br at 3.36–4.06 Å; Au has 2 or 4 Br at 2.43–2.49 Å.

The relaxation of Rb3Au3Br8 on the coarser k-mesh, printed by the script:
step   energy/eV  volume/Å³  force/(eV/Å)  pressure/GPa  cycles
   1  -628.79784    929.137        0.1331        -0.822      11
   2  -628.86693    910.676        0.1382        -0.554      20
   3  -628.91955    883.421        0.0261         0.036      24
   4  -628.92008    882.532        0.0234         0.067      19
   5  -628.92281    885.229        0.0051        -0.007      18

VASP's OSZICAR for Rb3Au3Br8, on the final 4×4×2 k-mesh:
       N       E                     dE             d eps       ncg     rms          rms(c)
DAV:   1    -0.628944810506E+03   -0.62894E+03   -0.68527E+00  7592   0.210E+01    0.459E+01
DAV:   2    -0.628886171687E+03    0.58639E-01   -0.74795E-01  9184   0.851E+00    0.294E+01
DAV:   3    -0.628896606332E+03   -0.10435E-01   -0.33875E-01  8928   0.273E+00    0.134E+01
DAV:   4    -0.628889401647E+03    0.72047E-02   -0.72178E-02  9536   0.192E+00    0.143E+00
DAV:   5    -0.628891579476E+03   -0.21778E-02   -0.18965E-02  9592   0.916E-01    0.392E-01
DAV:   6    -0.628891822734E+03   -0.24326E-03   -0.43152E-03  9552   0.602E-01    0.214E-01
DAV:   7    -0.628891941807E+03   -0.11907E-03   -0.15599E-03  9592   0.280E-01    0.104E+00
DAV:   8    -0.628891972388E+03   -0.30582E-04   -0.47090E-04  8976   0.144E-01    0.566E-01
DAV:   9    -0.628892002637E+03   -0.30248E-04   -0.26129E-04  7328   0.990E-02    0.589E-01
DAV:  10    -0.628891988224E+03    0.14412E-04   -0.66484E-05  4744   0.474E-02    0.401E-01
DAV:  11    -0.628891982414E+03    0.58108E-05   -0.43680E-05  4432   0.394E-02
   1 F= -.62889198E+03 E0= -.62889198E+03  d E =-.361927E-52

AuBr, as DFT relaxed it:
P42/ncm (origin choice 1); a 4.176, b 4.176, c 12.524, α 90.0, β 90.0, γ 90.0
Au 4c 0.250 0.750 0.750
Br 4e 0.500 0.000 0.909
Au has 2 Br at 2.48 Å.

The relaxation of AuBr on the coarser k-mesh, printed by the script:
step   energy/eV  volume/Å³  force/(eV/Å)  pressure/GPa  cycles
   1  -250.86547    231.977        0.0183        -0.899       9
   2  -250.88659    227.364        0.0168        -0.691      11
   3  -250.90425    218.448        0.0066         0.006      14

VASP's OSZICAR for AuBr, on the final 6×6×2 k-mesh:
       N       E                     dE             d eps       ncg     rms          rms(c)
DAV:   1    -0.250924902528E+03   -0.25092E+03   -0.20254E+00  3792   0.139E+01    0.630E+00
DAV:   2    -0.250910796791E+03    0.14106E-01   -0.12316E-01  5080   0.438E+00    0.447E+00
DAV:   3    -0.250913248411E+03   -0.24516E-02   -0.73265E-02  4480   0.225E+00    0.813E-01
DAV:   4    -0.250907852512E+03    0.53959E-02   -0.21413E-02  4752   0.192E+00    0.925E-02
DAV:   5    -0.250908026061E+03   -0.17355E-03   -0.15652E-03  4704   0.313E-01    0.412E-02
DAV:   6    -0.250908035991E+03   -0.99297E-05   -0.10904E-04  4752   0.126E-01    0.146E-02
DAV:   7    -0.250908037449E+03   -0.14583E-05   -0.85557E-06  2936   0.403E-02
   1 F= -.25090804E+03 E0= -.25090804E+03  d E =-.646919E-66

AuBr3, as DFT relaxed it:
P21/c; a 6.731, b 20.324, c 8.035, α 90.0, β 120.5, γ 90.0
Au 4e 0.376 0.289 0.212
Au 4e 0.271 0.463 0.239
Br 4e 0.689 0.231 0.210
Br 4e 0.181 0.187 0.204
Br 4e 0.579 0.106 0.740
Br 4e 0.480 0.936 0.770
Br 4e 0.966 0.977 0.750
Br 4e 0.058 0.143 0.693
Au has 4 Br at 2.42–2.51 Å.

The relaxation of AuBr3 on the coarser k-mesh, printed by the script:
step   energy/eV  volume/Å³  force/(eV/Å)  pressure/GPa  cycles
   1  -714.01092   1068.332        0.1389        -1.014      45
   2  -714.12353   1047.085        0.1395         -1.07      13
   3  -714.24711   1021.685        0.1289        -0.827      11
   4  -714.33496   1009.916        0.1097        -0.826      11
   5  -714.41476     990.67        0.0856        -0.574      11
   6  -714.47548    968.829        0.0406        -0.262      13
   7   -714.4848    950.899        0.0178         0.056      11
   8  -714.48357     947.64        0.0143         0.116      11

VASP's OSZICAR for AuBr3, on the final 4×4×1 k-mesh:
       N       E                     dE             d eps       ncg     rms          rms(c)
DAV:   1    -0.714684301143E+03   -0.71468E+03   -0.97174E+00  5712   0.972E+00    0.539E+00
DAV:   2    -0.714519376209E+03    0.16492E+00   -0.94977E-01  6392   0.122E+01    0.107E+01
DAV:   3    -0.714534978578E+03   -0.15602E-01   -0.18011E-01  6424   0.178E+00    0.124E+01
DAV:   4    -0.714681106497E+03   -0.14613E+00   -0.42984E-01  7920   0.694E+00    0.241E+00
DAV:   5    -0.714542096300E+03    0.13901E+00   -0.13942E-01  6552   0.544E+00    0.122E+00
DAV:   6    -0.714541965554E+03    0.13075E-03   -0.79216E-02  6808   0.103E+00    0.906E-01
DAV:   7    -0.714543733788E+03   -0.17682E-02   -0.27608E-03  7136   0.350E-01    0.792E-01
DAV:   8    -0.714539796257E+03    0.39375E-02   -0.23426E-03  7448   0.586E-01    0.561E-01
DAV:   9    -0.714537388495E+03    0.24078E-02   -0.87068E-03  8000   0.823E-01    0.134E-01
DAV:  10    -0.714537547820E+03   -0.15933E-03   -0.10594E-03  5776   0.157E-01    0.139E-01
DAV:  11    -0.714537505405E+03    0.42415E-04   -0.18878E-05  2776   0.717E-02    0.135E-01
DAV:  12    -0.714537524376E+03   -0.18971E-04   -0.10993E-05  2480   0.520E-02    0.131E-01
DAV:  13    -0.714537439299E+03    0.85077E-04   -0.83395E-05  4648   0.963E-02    0.105E-01
DAV:  14    -0.714537434427E+03    0.48719E-05   -0.10367E-04  3552   0.382E-02    0.103E-01
DAV:  15    -0.714537434646E+03   -0.21897E-06   -0.25015E-05  3200   0.255E-02
   1 F= -.71453743E+03 E0= -.71453743E+03  d E =-.900832E-15

RbBr, as DFT relaxed it:
Fm-3m; a 6.853, b 6.853, c 6.853, α 90.0, β 90.0, γ 90.0
Rb 4a 0.000 0.000 0.000
Br 4b 0.500 0.000 0.000
Rb has 6 Br at 3.43 Å.

The relaxation of RbBr on the coarser k-mesh, printed by the script:
step  energy/eV  volume/Å³  force/(eV/Å)  pressure/GPa  cycles
   1  -32.89429     83.414             0        -0.489       9
   2  -32.89802     81.757             0        -0.214      11
   3  -32.89887     80.465             0         0.025      11

VASP's OSZICAR for RbBr, on the final 6×6×6 k-mesh:
       N       E                     dE             d eps       ncg     rms          rms(c)
DAV:   1    -0.328998671648E+02   -0.32900E+02   -0.36379E-01  1040   0.228E+00    0.658E+00
DAV:   2    -0.328989977061E+02    0.86946E-03   -0.30356E-02  1472   0.581E-01    0.302E+00
DAV:   3    -0.328990766051E+02   -0.78899E-04   -0.87501E-03  1568   0.271E-01    0.303E+00
DAV:   4    -0.328989811471E+02    0.95458E-04   -0.27062E-03  1504   0.129E-01    0.125E+00
DAV:   5    -0.328990518420E+02   -0.70695E-04   -0.55851E-04  1552   0.983E-02    0.674E-01
DAV:   6    -0.328990448819E+02    0.69601E-05   -0.52856E-05  1616   0.227E-02    0.764E-02
DAV:   7    -0.328990467659E+02   -0.18840E-05   -0.14421E-06  1232   0.505E-03    0.274E-02
DAV:   8    -0.328990472231E+02   -0.45721E-06   -0.46681E-07  1376   0.298E-03
   1 F= -.32899047E+02 E0= -.32899047E+02  d E =-.218141E-40

Rb2Mg3Br8, as DFT relaxed it:
C2/m; a 16.353, b 7.889, c 6.839, α 90.0, β 107.0, γ 90.0
Rb 4i 0.741 0.000 0.670
Mg 2c 0.000 0.000 0.500
Mg 4g 0.000 0.739 0.000
Br 4i 0.897 0.500 0.054
Br 4i 0.905 0.000 0.104
Br 8j 0.592 0.736 0.390
Rb has 6 Br at 3.33–3.43 Å; Mg has 6 Br at 2.63–2.79 Å.

The relaxation of Rb2Mg3Br8 on the coarser k-mesh, printed by the script:
step   energy/eV  volume/Å³  force/(eV/Å)  pressure/GPa  cycles
   1  -171.48649    435.523        0.0383        -0.585       9
   2  -171.50782    426.864        0.0427        -0.229      11
   3  -171.51538    421.813        0.0079         0.043      10

VASP's OSZICAR for Rb2Mg3Br8, on the final 4×4×3 k-mesh:
       N       E                     dE             d eps       ncg     rms          rms(c)
DAV:   1    -0.171518949747E+03   -0.17152E+03   -0.20714E+00  3636   0.650E+00    0.162E+01
DAV:   2    -0.171516366034E+03    0.25837E-02   -0.12629E-01  5088   0.110E+00    0.640E+00
DAV:   3    -0.171515942815E+03    0.42322E-03   -0.67292E-03  4832   0.231E-01    0.409E+00
DAV:   4    -0.171516237606E+03   -0.29479E-03   -0.10985E-02  4216   0.402E-01    0.251E+00
DAV:   5    -0.171515988618E+03    0.24899E-03   -0.15425E-03  4116   0.138E-01    0.375E-02
DAV:   6    -0.171516003447E+03   -0.14829E-04   -0.10352E-04  4144   0.348E-02    0.177E-01
DAV:   7    -0.171516004080E+03   -0.63344E-06   -0.22100E-05  3552   0.208E-02
   1 F= -.17151600E+03 E0= -.17151600E+03  d E =-.949571E-24

Rb2AuBr4, as DFT relaxed it:
P4/mmm; a 7.527, b 7.527, c 4.453, α 90.0, β 90.0, γ 90.0
Rb 2e 0.000 0.500 0.500
Au 1a 0.000 0.000 0.000
Br 4j 0.758 0.758 0.000
Rb has 8 Br at 3.47 Å; Au has 4 Br at 2.58 Å.

The relaxation of Rb2AuBr4 on the coarser k-mesh, printed by the script:
step   energy/eV  volume/Å³  force/(eV/Å)  pressure/GPa  cycles
   1  -141.91266    262.003        0.0358        -0.375      13
   2  -141.92333    256.798        0.0408        -0.126      14
   3  -141.92686    252.278        0.0022         0.005      15

VASP's OSZICAR for Rb2AuBr4, on the final 8×5×5 k-mesh:
       N       E                     dE             d eps       ncg     rms          rms(c)
DAV:   1    -0.141957326373E+03   -0.14196E+03   -0.16622E+00  3818   0.205E+01    0.823E+00
DAV:   2    -0.141913933384E+03    0.43393E-01   -0.20420E-01  5008   0.725E+00    0.716E+00
DAV:   3    -0.141915649690E+03   -0.17163E-02   -0.47527E-02  4748   0.102E+00    0.270E+00
DAV:   4    -0.141915371987E+03    0.27770E-03   -0.10302E-02  4880   0.657E-01    0.287E+00
DAV:   5    -0.141915925508E+03   -0.55352E-03   -0.28580E-03  5000   0.763E-01    0.282E+00
DAV:   6    -0.141915649440E+03    0.27607E-03   -0.92093E-04  4302   0.201E-01    0.847E-01
DAV:   7    -0.141915522349E+03    0.12709E-03   -0.48527E-04  4744   0.293E-01    0.147E-01
DAV:   8    -0.141915519986E+03    0.23626E-05   -0.15233E-04  4466   0.126E-01    0.107E-01
DAV:   9    -0.141915526218E+03   -0.62322E-05   -0.18205E-05  3538   0.527E-02    0.516E-02
DAV:  10    -0.141915527860E+03   -0.16418E-05   -0.27156E-06  2500   0.118E-02
   1 F= -.14191553E+03 E0= -.14190906E+03  d E =-.129300E-01

Rb2AuBr5, as DFT relaxed it:
I4mm; a 7.778, b 7.778, c 9.101, α 90.0, β 90.0, γ 90.0
Rb 4b 0.500 0.000 0.234
Au 2a 0.000 0.000 0.999
Br 8c 0.274 0.274 0.480
Br 2a 0.000 0.000 0.338
Rb has 10 Br at 3.56–4.00 Å; Au has 4 Br at 2.49 Å.

The relaxation of Rb2AuBr5 on the coarser k-mesh, printed by the script:
step   energy/eV  volume/Å³  force/(eV/Å)  pressure/GPa  cycles
   1  -155.36328    282.667        0.1403        -0.493      10
   2  -155.37243    277.038        0.1427        -0.215      15
   3  -155.38333    274.957        0.0296         0.042      12
   4  -155.38374    275.334        0.0017         0.017      15

VASP's OSZICAR for Rb2AuBr5, on the final 4×4×4 k-mesh:
       N       E                     dE             d eps       ncg     rms          rms(c)
DAV:   1    -0.155469225831E+03   -0.15547E+03   -0.19044E+00  1912   0.195E+01    0.795E+00
DAV:   2    -0.155378663013E+03    0.90563E-01   -0.42541E-01  2520   0.101E+01    0.538E+00
DAV:   3    -0.155384926571E+03   -0.62636E-02   -0.70263E-02  1840   0.994E-01    0.169E+00
DAV:   4    -0.155385536384E+03   -0.60981E-03   -0.15925E-02  2512   0.135E+00    0.204E+00
DAV:   5    -0.155386258445E+03   -0.72206E-03   -0.56001E-03  2336   0.896E-01    0.176E+00
DAV:   6    -0.155385994152E+03    0.26429E-03   -0.91021E-04  2056   0.195E-01    0.375E-01
DAV:   7    -0.155385852384E+03    0.14177E-03   -0.57120E-04  2424   0.313E-01    0.513E-02
DAV:   8    -0.155385864813E+03   -0.12429E-04   -0.11147E-04  1936   0.525E-02    0.667E-02
DAV:   9    -0.155385866929E+03   -0.21160E-05   -0.91877E-06  1408   0.440E-02
   1 F= -.15538587E+03 E0= -.15538587E+03  d E =-.212816E-87

Rb3Au2Br11, as DFT relaxed it:
P21/c; a 7.385, b 15.616, c 18.217, α 90.0, β 94.9, γ 90.0
Rb 4e 0.751 0.626 0.076
Rb 4e 0.250 0.021 0.899
Rb 4e 0.257 0.767 0.321
Au 4e 0.740 0.311 0.435
Au 4e 0.757 0.505 0.829
Br 4e 0.418 0.195 0.797
Br 4e 0.727 0.155 0.450
Br 4e 0.948 0.829 0.927
Br 4e 0.991 0.574 0.913
Br 4e 0.017 0.796 0.148
Br 4e 0.520 0.937 0.403
Br 4e 0.240 0.533 0.581
Br 4e 0.496 0.172 0.017
Br 4e 0.997 0.447 0.758
Br 4e 0.765 0.737 0.315
Br 4e 0.526 0.432 0.747
Rb has 10 or 11 Br at 3.42–4.05 Å; Au has 4 Br at 2.45–2.46 Å; Br–Br contacts of 2.56–2.58 Å.

The relaxation of Rb3Au2Br11 on the coarser k-mesh, printed by the script:
step    energy/eV  volume/Å³  force/(eV/Å)  pressure/GPa  cycles
   1  -1218.52253   2255.294        0.1495        -0.889       5
   2  -1218.73865    2210.48        0.1453        -0.703       5
   3   -1218.9121   2168.976        0.1015        -0.513      32
   4  -1219.01657   2122.681         0.058        -0.215      21
   5  -1219.03924   2092.935        0.0129         0.024      22

VASP's OSZICAR for Rb3Au2Br11, on the final 3×2×2 k-mesh:
       N       E                     dE             d eps       ncg     rms          rms(c)
DAV:   1    -0.121907414041E+04   -0.12191E+04   -0.37747E-04  9900   0.578E-02    0.241E-01
DAV:   2    -0.121907414211E+04   -0.17044E-05   -0.28812E-05  4740   0.235E-02    0.235E-01
DAV:   3    -0.121907414363E+04   -0.15215E-05   -0.15655E-05  4605   0.266E-02    0.933E-02
DAV:   4    -0.121907414437E+04   -0.73729E-06   -0.16764E-05  3810   0.268E-02    0.298E-02
DAV:   5    -0.121907414504E+04   -0.66616E-06   -0.11793E-05  3600   0.186E-02
   1 F= -.12190741E+04 E0= -.12190741E+04  d E =-.121908E-19

Rb2MgBr4, as DFT relaxed it:
I4/mmm; a 5.260, b 5.260, c 16.887, α 90.0, β 90.0, γ 90.0
Rb 4e 0.000 0.000 0.642
Mg 2a 0.000 0.000 0.000
Br 4e 0.000 0.000 0.842
Br 4c 0.000 0.500 0.000
Rb has 9 Br at 3.38–3.73 Å; Mg has 6 Br at 2.63–2.67 Å.

The relaxation of Rb2MgBr4 on the coarser k-mesh, printed by the script:
step   energy/eV  volume/Å³  force/(eV/Å)  pressure/GPa  cycles
   1  -101.21527    240.393        0.0119        -0.538       8
   2  -101.22588    235.617        0.0092        -0.154      10
   3   -101.2268     233.64        0.0031         0.023      12

VASP's OSZICAR for Rb2MgBr4, on the final 5×5×3 k-mesh:
       N       E                     dE             d eps       ncg     rms          rms(c)
DAV:   1    -0.101229466467E+03   -0.10123E+03   -0.10879E+00  2304   0.565E+00    0.180E+01
DAV:   2    -0.101226405143E+03    0.30613E-02   -0.10819E-01  3328   0.113E+00    0.648E+00
DAV:   3    -0.101226586350E+03   -0.18121E-03   -0.25250E-03  2720   0.195E-01    0.343E+00
DAV:   4    -0.101227240589E+03   -0.65424E-03   -0.52788E-03  2728   0.361E-01    0.207E+00
DAV:   5    -0.101227098997E+03    0.14159E-03   -0.80304E-04  2784   0.115E-01    0.206E-02
DAV:   6    -0.101227103392E+03   -0.43953E-05   -0.50232E-05  2520   0.267E-02    0.105E-01
DAV:   7    -0.101227104704E+03   -0.13117E-05   -0.63632E-06  2304   0.131E-02
   1 F= -.10122710E+03 E0= -.10122710E+03  d E =-.754779E-11

MgBr2, as DFT relaxed it:
P-3m1; a 3.825, b 3.825, c 6.273, α 90.0, β 90.0, γ 120.0
Mg 1a 0.000 0.000 0.000
Br 2d 0.333 0.667 0.239
Mg has 6 Br at 2.67 Å.

The relaxation of MgBr2 on the coarser k-mesh, printed by the script:
step  energy/eV  volume/Å³  force/(eV/Å)  pressure/GPa  cycles
   1  -35.29118     83.759        0.0008        -0.662       9
   2  -35.29744      82.09        0.0075        -0.438       7
   3  -35.29924     77.807        0.0164         0.276       9
   4  -35.30176     79.782        0.0007        -0.032       9
   5  -35.30188     79.479        0.0012         0.013       7

VASP's OSZICAR for MgBr2, on the final 7×7×4 k-mesh:
       N       E                     dE             d eps       ncg     rms          rms(c)
DAV:   1    -0.353129995439E+02   -0.35313E+02   -0.69893E-01  1824   0.260E+00    0.374E-01
DAV:   2    -0.353052838221E+02    0.77157E-02   -0.25569E-02  2496   0.482E-01    0.185E-01
DAV:   3    -0.353037919182E+02    0.14919E-02   -0.96862E-03  2192   0.238E-01    0.730E-02
DAV:   4    -0.353038008765E+02   -0.89583E-05   -0.43559E-04  2336   0.749E-02    0.227E-02
DAV:   5    -0.353037928579E+02    0.80186E-05   -0.75857E-05  2400   0.282E-02    0.502E-03
DAV:   6    -0.353037932843E+02   -0.42644E-06   -0.30646E-06  2224   0.547E-03
   1 F= -.35303793E+02 E0= -.35303793E+02  d E =-.729099E-13
